# A search for the first reaction for F1-1: TaBi6SbF40

Its self-consistent runs, the preliminary ones and those for corrections included. Energies and band edges depend on the cutoff and k-points, and different programs and functionals share no zero
| Program | Functional | Cutoff (eV) | Cell | Å³/atom | k-points | Energy (eV) | Pressure (GPa) | Largest force (eV/Å) |
| --- | --- | --- | --- | --- | --- | --- | --- | --- |
| VASP | r2scan+rvv10 (spin) | 500 | Bi1F5 | 15.939 | 9 | −83.63729 |  | 0.0761 |
| VASP | r2scan+rvv10 | 600 | Bi1F5 | 14.090 | 9 | −83.69603 | −0.001 | 0.0054 |
| VASP | r2scan+rvv10 | 600 | Bi1F5 | 14.090 | 42 | −83.69678 | −0.023 | 0.0066 |
| VASP | r2scan+rvv10 (spin) | 500 | Ta4F20 | 15.264 | 8 | −342.43055 |  | 0.1129 |
| VASP | r2scan+rvv10 | 600 | Ta4F20 | 13.170 | 6 | −342.61875 | 0.037 | 0.0052 |
| VASP | r2scan+rvv10 | 600 | Ta4F20 | 13.170 | 24 | −342.61932 | 0.049 | 0.0048 |
| VASP | r2scan+rvv10 (spin) | 500 | Sb3Bi1F20 | 15.453 | 8 | −245.15106 |  | 0.1568 |
| VASP | r2scan+rvv10 | 600 | Sb3Bi1F20 | 13.288 | 6 | −245.37985 | 0.013 | 0.0089 |
| VASP | r2scan+rvv10 | 600 | Sb3Bi1F20 | 13.320 | 6 | −245.38111 | −0.036 | 0.0146 |
| VASP | r2scan+rvv10 | 600 | Sb3Bi1F20 | 13.320 | 24 | −245.38088 | −0.080 | 0.0149 |
| VASP | r2scan+rvv10 (spin) | 500 | Mg4O8 | 9.434 | 8 | −85.56784 |  | 0.1088 |
| VASP | r2scan+rvv10 | 600 | Mg4O8 | 9.289 | 6 | −85.58660 | 0.085 | 0.0065 |
| VASP | r2scan+rvv10 | 600 | Mg4O8 | 9.289 | 22 | −85.58614 | 0.089 | 0.0067 |
| VASP | r2scan+rvv10 (spin) | 500 | Mg1O1 | 9.263 | 16 | −15.89598 |  | 0.0000 |
| VASP | r2scan+rvv10 | 600 | Mg1O1 | 9.173 | 16 | −15.89379 | 0.041 | 0.0000 |
| VASP | r2scan+rvv10 | 600 | Mg1O1 | 9.173 | 47 | −15.89402 | 0.042 | 0.0000 |
| VASP | r2scan+rvv10 (spin) | 500 | Mg12O12 | 9.341 | 7 | −189.66485 |  | 0.0317 |
| VASP | r2scan+rvv10 | 600 | Mg12O12 | 9.227 | 6 | −189.64492 | 0.024 | 0.0032 |
| VASP | r2scan+rvv10 | 600 | Mg12O12 | 9.227 | 14 | −189.64770 | 0.016 | 0.0028 |
| VASP | r2scan+rvv10 (spin) | 500 | Mg8O8 | 9.372 | 8 | −126.07959 |  | 0.0653 |
| VASP | r2scan+rvv10 | 600 | Mg8O8 | 9.251 | 8 | −126.07333 | 0.035 | 0.0068 |
| VASP | r2scan+rvv10 | 600 | Mg8O8 | 9.251 | 21 | −126.07379 | 0.041 | 0.0067 |
| VASP | r2scan+rvv10 (spin) | 500 | Bi4F12 | 13.817 | 10 | −307.77685 |  | 0.0333 |
| VASP | r2scan+rvv10 | 600 | Bi4F12 | 13.250 | 9 | −307.81409 | −0.004 | 0.0356 |
| VASP | r2scan+rvv10 | 600 | Bi4F12 | 13.240 | 9 | −307.81113 | 0.097 | 0.0050 |
| VASP | r2scan+rvv10 | 600 | Bi4F12 | 13.240 | 24 | −307.81214 | 0.005 | 0.0054 |
| VASP | r2scan+rvv10 (spin) | 500 | Mg1Bi2F12 | 14.058 | 13 | −189.20404 |  | 0.2094 |
| VASP | r2scan+rvv10 | 600 | Mg1Bi2F12 | 13.241 | 10 | −189.23657 | −0.004 | 0.0182 |
| VASP | r2scan+rvv10 | 600 | Mg1Bi2F12 | 13.241 | 56 | −189.23777 | −0.071 | 0.0176 |
| VASP | r2scan+rvv10 (spin) | 500 | Sb2Bi2F16 | 14.417 | 14 | −262.16200 |  | 0.1625 |
| VASP | r2scan+rvv10 | 600 | Sb2Bi2F16 | 14.299 | 7 | −262.17022 | 0.084 | 0.0365 |
| VASP | r2scan+rvv10 | 600 | Sb2Bi2F16 | 14.299 | 38 | −262.17057 | 0.078 | 0.0385 |
| VASP | r2scan+rvv10 (spin) | 500 | F12Mg1Sb2 | 13.568 | 13 | −130.02205 |  | 0.1139 |
| VASP | r2scan+rvv10 | 600 | F12Mg1Sb2 | 12.633 | 10 | −130.04369 | 0.081 | 0.0093 |
| VASP | r2scan+rvv10 | 600 | F12Mg1Sb2 | 12.633 | 56 | −130.04410 | 0.125 | 0.0086 |
| VASP | r2scan+rvv10 (spin) | 500 | Mg1Ta2F12 | 14.084 | 13 | −193.15420 |  | 0.1964 |
| VASP | r2scan+rvv10 | 600 | Mg1Ta2F12 | 12.926 | 10 | −193.20031 | 0.057 | 0.0122 |
| VASP | r2scan+rvv10 | 600 | Mg1Ta2F12 | 12.926 | 56 | −193.20091 | 0.066 | 0.0143 |
| VASP | r2scan+rvv10 (spin) | 500 | Mg2F4 | 10.794 | 15 | −42.63151 |  | 0.0286 |
| VASP | r2scan+rvv10 | 600 | Mg2F4 | 10.663 | 12 | −42.62252 | −0.068 | 0.0003 |
| VASP | r2scan+rvv10 | 600 | Mg2F4 | 10.663 | 42 | −42.62253 | −0.066 | 0.0005 |
| VASP | r2scan+rvv10 (spin) | 500 | Sb4O8F24 | 14.534 | 4 | −259.31212 |  | 0.5195 |
| VASP | r2scan+rvv10 (spin) | 600 | Sb4O8F24 | 12.866 | 3 | −259.89571 | −0.019 | 0.0073 |
| VASP | r2scan+rvv10 | 500 | Sb4O8F24 | 12.866 | 4 | −244.87349 |  | 5.7795 |
| VASP | r2scan+rvv10 (spin) | 500 | Sb4O8F24 | 12.866 | 4 | −259.98017 |  | 0.0086 |
| VASP | r2scan+rvv10 (spin) | 500 | Sb4O8F24 | 12.866 | 8 | −255.93954 |  | 0.9815 |
| VASP | r2scan+rvv10 (spin) | 500 | Sb4O8F24 | 12.866 | 4 | −254.96963 |  | 0.9594 |
| VASP | r2scan+rvv10 (spin) | 500 | Sb4O8F24 | 12.866 | 8 | −259.95814 |  | 0.0103 |
| VASP | r2scan+rvv10 | 600 | Sb4O8F24 | 13.109 | 3 | −274.33107 | −0.024 | 0.0037 |
| VASP | r2scan+rvv10 | 600 | Sb4O8F24 | 13.128 | 4 | −274.33253 | −0.024 | 0.0036 |
| VASP | r2scan+rvv10 | 600 | Sb4O8F24 | 13.128 | 11 | −274.33351 | −0.048 | 0.0015 |
| VASP | r2scan+rvv10 (spin) | 600 | Sb4O8F24 | 12.866 | 8 | −259.89457 | 0.059 | 0.0069 |
| VASP | r2scan+rvv10 (spin) | 500 | Sb4O8F24 | 13.128 | 4 | −276.23648 |  | 0.2633 |
| VASP | r2scan+rvv10 (spin) | 500 | Sb4O8F24 | 13.128 | 8 | −276.85094 |  | 0.5506 |
| VASP | r2scan+rvv10 (spin) | 600 | Sb4O8F24 | 13.233 | 8 | −277.53777 | −0.012 | 0.0023 |
| VASP | r2scan+rvv10 (spin) | 600 | Sb4O8F24 | 13.233 | 12 | −277.53851 | −0.058 | 0.0031 |
